# A search for hops corrected by DFT for S5: MgAlAt5

Its self-consistent runs
| Program | Functional | Cutoff (eV) | Cell | Å³/atom | k-points | Energy (eV) | Pressure (GPa) | Largest force (eV/Å) |
| --- | --- | --- | --- | --- | --- | --- | --- | --- |
| VASP | r2scan+rvv10 (charge +2) | 600 | Mg9Al8At40 | 40.465 | 1 | −2501.46121 | −0.940 | 0.2014 |
| VASP | r2scan+rvv10 (charge +2) | 600 | Mg9Al8At40 | 40.465 | 1 | −2501.49997 | −1.040 | 0.0461 |
| VASP | r2scan+rvv10 (charge +2) | 600 | Mg9Al8At40 | 40.465 | 1 | −2501.31900 | −1.001 | 0.2437 |
| VASP | r2scan+rvv10 (charge +2) | 600 | Mg9Al8At40 | 40.465 | 1 | −2501.37140 | −1.094 | 0.0484 |
| VASP | r2scan+rvv10 (charge +2) | 600 | Mg9Al8At40 | 40.465 | 1 | −2501.31751 | −1.015 | 0.2683 |
| VASP | r2scan+rvv10 (charge +2) | 600 | Mg9Al8At40 | 40.465 | 1 | −2501.36838 | −1.097 | 0.0650 |
| VASP | r2scan+rvv10 (charge +2) | 600 | Mg9Al8At40 | 40.465 | 1 | −2501.31992 | −1.009 | 0.2375 |
| VASP | r2scan+rvv10 (charge +2) | 600 | Mg9Al8At40 | 40.465 | 1 | −2501.36799 | −1.119 | 0.0588 |
| VASP | r2scan+rvv10 (charge +2) | 600 | Mg9Al8At40 | 40.465 | 1 | −2501.05011 | −0.963 | 0.3377 |
| VASP | r2scan+rvv10 (charge +2) | 600 | Mg9Al8At40 | 40.465 | 1 | −2501.10804 | −1.029 | 0.0701 |
| VASP | r2scan+rvv10 (charge +2) | 600 | Mg9Al8At40 | 40.465 | 1 | −2501.03625 | −0.961 | 0.2540 |
| VASP | r2scan+rvv10 (charge +2) | 600 | Mg9Al8At40 | 40.465 | 1 | −2501.08674 | −1.066 | 0.0648 |
| VASP | r2scan+rvv10 (charge +2) | 600 | Mg9Al8At40 | 40.465 | 1 | −2501.13187 | −0.943 | 0.2222 |
| VASP | r2scan+rvv10 (charge +2) | 600 | Mg9Al8At40 | 40.465 | 1 | −2501.17432 | −1.032 | 0.0423 |
| VASP | r2scan+rvv10 (charge +2) | 600 | Mg9Al8At40 | 40.465 | 1 | −2501.03962 | −0.978 | 0.2533 |
| VASP | r2scan+rvv10 (charge +2) | 600 | Mg9Al8At40 | 40.465 | 1 | −2501.08798 | −1.034 | 0.1034 |
| VASP | r2scan+rvv10 (charge +2) | 600 | Mg9Al8At40 | 40.465 | 1 | −2501.20106 | −0.881 | 0.2340 |
| VASP | r2scan+rvv10 (charge +2) | 600 | Mg9Al8At40 | 40.465 | 1 | −2501.25843 | −0.925 | 0.0639 |
